# Phonons of MgF2 in DFT: Mg5Sn4O2F14

Calculated with VASP (r²SCAN+rVV10) and phonopy.

## The displacements

| Run | Atom | Displacement (Å) | Energy above the undisplaced cell (meV) | Restoring force over displacement (eV/Å²) | Electronic steps |
| --- | --- | --- | --- | --- | --- |
| 1 | F 1 | 0.0167 0.0000 0.0110 | 1.16 | 8.391 | 8 |
| 2 | Mg 65 | 0.0167 0.0000 0.0110 | 2.05 | 12.952 | 8 |
| 3 | F 1 | −0.0167 0.0000 −0.0110 | 1.17 | 8.584 | 8 |
| 4 | Mg 65 | −0.0167 0.0000 −0.0110 | 2.05 | 12.950 | 8 |

## The run that the report quotes

```
DAV:   2    -0.681897162765E+03    0.58060E-01   -0.20800E-01  1088   0.222E+00    0.109E+00
DAV:   3    -0.681878181065E+03    0.18982E-01   -0.68918E-02  1032   0.718E-01    0.548E-01
DAV:   4    -0.681890770990E+03   -0.12590E-01   -0.12002E-01  1016   0.164E+00    0.901E-01
DAV:   5    -0.681875271390E+03    0.15500E-01   -0.64858E-02  1008   0.112E+00    0.377E-02
DAV:   6    -0.681875337070E+03   -0.65680E-04   -0.96133E-04   992   0.117E-01    0.380E-02
DAV:   7    -0.681875328612E+03    0.84582E-05   -0.37142E-05   992   0.339E-02    0.107E-02
DAV:   8    -0.681875329078E+03   -0.46615E-06   -0.28203E-06   584   0.976E-03
   1 F= -.68187533E+03 E0= -.68187533E+03  d E =-.408246E-12
```

```
  FREE ENERGIE OF THE ION-ELECTRON SYSTEM (eV)
  ---------------------------------------------------
  free  energy   TOTEN  =      -681.87532908 eV

  energy  without entropy=     -681.87532908  energy(sigma->0) =     -681.87532908
 POSITION                                       TOTAL-FORCE (eV/Angst)
 -----------------------------------------------------------------------------------
     -8.28342      0.90629      6.05797         0.002809      0.000546      0.002461
      0.90629      0.90629      3.02898         0.002240      0.004373     -0.001258
      0.90629      0.90629      6.05797         0.000832      0.000750     -0.000844
      0.90629      0.90629      9.08695         0.000618     -0.001823     -0.000469
     -3.68856      0.90629      6.05797        -0.001743      0.000353      0.000126
     -3.68856      0.90629      9.08695        -0.002541     -0.000402     -0.000772
      5.50114      0.90629      6.05797        -0.003092     -0.003104     -0.000491
     -3.68856      0.90629      3.02898        -0.002013     -0.001979      0.001049
      0.90629      5.50114     12.11594         0.017999      0.002669      0.013996
     -8.28342      5.50114      9.08695         0.037826      0.022931      0.047518
      0.90629      5.50114      6.05797        -0.000107     -0.000982     -0.005366
      0.90629      5.50114      9.08695         0.001169      0.000345     -0.001961
     -3.68856      5.50114      6.05797        -0.002207     -0.001173      0.001249
     -3.68856      5.50114      9.08695        -0.004724     -0.001407     -0.002550
     -3.68856      5.50114     12.11594        -0.008103     -0.000154     -0.003213
      5.50114      5.50114      9.08695        -0.004268     -0.000740      0.004408
     -7.79857      3.20372      7.57246         0.043967     -0.030673      0.011985
      1.39114      3.20372      4.54348        -0.000916      0.004748     -0.008150
      1.39114      3.20372      7.57246         0.000700     -0.000588     -0.002101
      1.39114      3.20372     10.60145         0.006570     -0.002790      0.000678
     -3.20372      3.20372      7.57246        -0.001505      0.000204     -0.000958
     -3.20372      3.20372     10.60145        -0.005043     -0.001306     -0.004947
      5.98599      3.20372      7.57246        -0.006289     -0.004312      0.003958
     -3.20372      3.20372      4.54348         0.000760     -0.000603      0.001908
      1.39114      7.79857     13.63043         0.003106     -0.006401      0.003995
     -7.79857      7.79857     10.60145         0.001024     -0.005485     -0.003118
      1.39114      7.79857      7.57246         0.000748     -0.000115     -0.000937
      1.39114      7.79857     10.60145         0.001739      0.000351      0.000044
     -3.20372      7.79857      7.57246        -0.000370     -0.001342     -0.000324
     -3.20372      7.79857     10.60145        -0.001818      0.001403     -0.001602
     -3.20372      7.79857     13.63043        -0.004149      0.004640      0.000504
      5.98599      7.79857     10.60145         0.000474     -0.000938      0.001309
     -5.50114      3.68856      6.05797        -0.002977      0.000416      0.004419
     -5.50114      3.68856      9.08695        -0.006908      0.001017     -0.003228
      3.68856      3.68856      6.05797        -0.003503     -0.000240     -0.002527
      3.68856      3.68856      9.08695        -0.000955     -0.000011      0.001233
     -0.90629      3.68856      6.05797         0.002372      0.001491     -0.001912
     -0.90629      3.68856      9.08695         0.001106      0.000191     -0.005395
     -0.90629      3.68856     12.11594         0.036079      0.020384      0.041907
     -0.90629      3.68856      3.02898         0.019601      0.004200      0.013388
      3.68856      8.28342     12.11594        -0.000791     -0.000850      0.001042
     -5.50114      8.28342      9.08695        -0.001865     -0.001948     -0.000502
     -5.50114      8.28342     12.11594        -0.001299      0.000733     -0.000765
      3.68856      8.28342      9.08695        -0.000520      0.001482      0.000130
     -0.90629      8.28342      6.05797         0.001830     -0.000688     -0.000437
     -0.90629      8.28342      9.08695         0.002033      0.001886     -0.000843
     -0.90629      8.28342     12.11594         0.003451      0.005557     -0.001278
     -0.90629      8.28342     15.14492         0.004012      0.001709      0.002458
     -5.98599      1.39114      7.57246        -0.005322      0.005784      0.000508
      3.20372      1.39114      4.54348        -0.003056      0.002580     -0.001620
      3.20372      1.39114      7.57246        -0.001603     -0.000134     -0.000313
      3.20372      1.39114     10.60145        -0.000710      0.000264      0.001312
     -1.39114      1.39114      7.57246        -0.000516      0.001092     -0.000952
     -1.39114      1.39114     10.60145        -0.000233     -0.004300     -0.003126
      7.79857      1.39114      7.57246         0.001805     -0.005224      0.003977
     -1.39114      1.39114      4.54348         0.000475      0.001482      0.000089
      3.20372      5.98599     13.63043        -0.007576     -0.003203      0.004018
     -5.98599      5.98599     10.60145        -0.006227     -0.000154     -0.004940
      3.20372      5.98599      7.57246        -0.002732      0.001381     -0.000942
      3.20372      5.98599     10.60145        -0.000390      0.000578      0.001874
     -1.39114      5.98599      7.57246        -0.000542      0.000567     -0.002093
     -1.39114      5.98599     10.60145        -0.002186      0.005882     -0.008094
     -1.39114      5.98599     13.63043         0.040606     -0.026655      0.012370
      7.79857      5.98599     10.60145         0.005302     -0.001557      0.000751
      0.01670      4.59485     13.64144        -0.197577      0.022220     -0.170948
      0.00000      4.59485      4.54348        -0.018283     -0.005481      0.028270
     -0.00000      4.59485      7.57246        -0.001977     -0.000925      0.005691
      0.00000      4.59485     10.60145        -0.017919     -0.005470      0.028170
     -4.59485      4.59485      7.57246         0.010530     -0.000417     -0.000890
     -4.59485      4.59485     10.60145         0.011244     -0.000358      0.007570
      4.59485      4.59485      7.57246         0.010454     -0.000391     -0.000842
      4.59485      4.59485     10.60145         0.002309      0.001235     -0.005967
      0.00000      0.00000      7.57246        -0.005429     -0.000419     -0.000861
     -0.00000      0.00000     10.60145        -0.005268      0.004913     -0.000411
      0.00000      0.00000      1.51449        -0.005422     -0.000372     -0.000872
     -0.00000      0.00000      4.54348        -0.003673     -0.004022      0.002016
      4.59485      0.00000      7.57246         0.003135      0.003183     -0.000725
     -4.59485      0.00000      4.54348         0.003238     -0.000032      0.000171
     -4.59485      0.00000      7.57246         0.004897     -0.004038      0.000303
      4.59485      0.00000      4.54348         0.003245     -0.000044      0.000164
     -6.89228      2.29743      6.05797         0.001705     -0.007359     -0.015220
      2.29743      2.29743      3.02898         0.011501     -0.017225      0.010176
      2.29743      2.29743      6.05797         0.003101     -0.001756      0.005197
      2.29743      2.29743      9.08695        -0.000361      0.001712      0.000504
     -2.29743      2.29743      6.05797        -0.000157     -0.001579      0.000198
     -2.29743      2.29743      9.08695         0.002947      0.001507      0.005448
      6.89228      2.29743      6.05797         0.015003      0.020477      0.004805
     -2.29743      2.29743      3.02898        -0.001654      0.003861     -0.009853
      2.29743      6.89228     12.11594        -0.001871      0.003780     -0.009922
     -6.89228      6.89228      9.08695         0.015020      0.020714      0.004904
      2.29743      6.89228      6.05797         0.002914      0.001540      0.005449
      2.29743      6.89228      9.08695        -0.000188     -0.001577      0.000233
     -2.29743      6.89228      6.05797        -0.000323      0.001717      0.000467
     -2.29743      6.89228      9.08695         0.003113     -0.001720      0.005169
     -2.29743      6.89228     12.11594         0.011469     -0.016979      0.010212
      6.89228      6.89228      9.08695         0.001824     -0.007402     -0.015240
 -----------------------------------------------------------------------------------
    total drift:                                0.000290      0.001410      0.002042
```

## Frequencies at the wave vectors that the supercell holds, in THz

(0.000, 0.500, 0.500): 3.48 3.48 4.51 4.51 6.05 6.05 6.76 6.76 9.30 9.30 13.07 13.07 14.03 14.03 15.22 15.22 15.25 15.25

(0.500, 0.500, 0.500): 3.57 3.57 5.89 5.89 8.18 8.18 8.73 8.73 9.97 9.97 12.47 12.47 13.43 13.43 13.73 13.73 15.73 15.73

(−0.250, 0.250, −0.250): 3.88 4.48 4.53 6.42 6.99 7.25 7.64 9.20 9.40 10.59 10.83 12.29 12.35 13.88 13.97 15.08 15.46 17.37

(0.000, 0.500, 0.000): 4.17 4.17 4.27 4.27 6.74 6.74 8.25 8.25 9.38 9.38 10.96 10.96 13.08 13.08 14.11 14.11 17.98 17.98

(0.500, 0.000, 0.500): 4.98 4.98 6.14 6.14 7.26 7.26 7.82 7.82 10.35 10.35 12.12 12.12 12.98 12.98 14.92 14.92 15.87 15.87

(0.500, 0.000, 0.000): 6.11 6.11 6.52 6.52 6.93 6.93 7.67 7.67 10.97 10.97 12.21 12.21 13.24 13.24 13.63 13.63 16.20 16.20

Further known sources of error: the phonons' missing dipole–dipole term.
